# Inelastic neutron scattering: CsAl3HgH12, polymorph S21

The nominal charges in CsAl3HgH12 are Cs +1, Al +3, Hg +2 and H -1.

Inelastic neutron scattering of polymorph S21: peaks of a powder's coherent one-phonon spectrum at 20 K, from the learned potential's phonons, averaged over Q from 2 to 10 1/Å
A peak is a bin, 1.29 meV wide, that stands over three combined standard errors above the dip between it and any higher one. The search starts after the first bin that lies wholly above 0.1 THz, and at most the ten highest are listed. The spectrum is highest at 1.9 meV, with S = 0.5964 ±0.0076, but that bin doesn't pass this test, so the table omits it.
| Energy (meV) | THz | S (fm² per meV and atom) | Standard error of S over ten batches of directions |
| --- | --- | --- | --- |
| 8.4 | 2.03 | 0.0383 | ±0.0008 |
| 12.3 | 2.97 | 0.0356 | ±0.0011 |
| 17.4 | 4.22 | 0.0549 | ±0.0011 |
| 20.0 | 4.84 | 0.0460 | ±0.0011 |
| 22.6 | 5.47 | 0.0280 | ±0.0009 |
| 29.1 | 7.03 | 0.0465 | ±0.0012 |
| 35.5 | 8.59 | 0.0256 | ±0.0009 |
| 78.1 | 18.90 | 0.0330 | ±0.0006 |
| 83.3 | 20.15 | 0.0328 | ±0.0007 |
| 123.4 | 29.83 | 0.0286 | ±0.0006 |

Limits and warnings
The bars cover the sampling alone. Incoherent scattering, absorption, scattering by several phonons and the modes' widths are left out, as is which Q and E an instrument can reach.
For these phonons DFT's structure of S21 was relaxed afresh in the learned potential, which changed it by 4.0% in volume and up to 0.35 Å in an atom's place. The phonons are those of the result, which can differ from the search's structure too.
With the force constants interpolated between the supercell's own wave vectors, S21 has imaginary modes down to 0.40i THz, which are left out of any sum that meets them. At q = (1, 0, 0) in the conventional cell's reciprocal axes, interpolation gives 0.40i THz, and a supercell that holds that wave vector gives 0.25 THz. So that mode is an artefact of the interpolation. False softness tends to overstate the atoms' thermal motion, and makes other values that hang on the lowest modes less sure.
In S21 70% of the rms force at 100 K isn't harmonic, so its values at that temperature and above are rough.
No separate long-range electric term is added to the phonons, so the splitting of longitudinal from transverse optical modes is missing at Γ and rough near it.
Neutrons are strongly absorbed by natural Hg, and that absorption is left out.
Ordinary hydrogen scatters mostly incoherently, so a measured spectrum would follow its own motion instead.

Wall time and hardware
The phonons, the pair distributions and the neutron spectra together, in the learned potential, for S21 (34 atoms in the cell): 60 s on one H100 and 20 CPU cores, both shared with up to five other calculations.
